# Local structure and the atoms' vibrations: Zn3BP3O12, polymorph S13

The nominal charges in Zn3BP3O12 are Zn +2, B +3, P +5 and O -2.

Local structure and the atoms' vibrations of polymorph S13: near contacts, from the learned potential's harmonic phonons
| Pair | Contacts in the primitive cell | Mean length (Å) | Static variance (Å²) | Thermal σ² at 20 K (Å²) | At 300 K | Range of lengths (Å) | Range of σ² at 300 K |
| --- | --- | --- | --- | --- | --- | --- | --- |
| B–O | 4 | 1.468 | 0.0005 | 0.0028 | 0.0030 | 1.445 to 1.504 | 0.0027 to 0.0033 |
| P–O | 12 | 1.537 | 0.0010 | 0.0015 | 0.0016 | 1.486 to 1.593 | 0.0014 to 0.0019 |
| Zn–O | 17 | 2.115 | 0.0186 | 0.0039 | 0.0088 | 1.918 to 2.465 | 0.0032 to 0.0192 |

The atoms' vibrations in S13, where β is the reduced partition function ratio for a nominal isotope one unit heavier than the element's mean mass
| Element | Kinetic energy at 300 K (meV) | Mean force constant (N/m) | 1000 ln β per mass unit at 300 K | At 600 K |
| --- | --- | --- | --- | --- |
| B | 83.99 | 511 | 148.07 | 44.84 |
| O | 63.17 | 395 | 55.51 | 16.39 |
| P | 71.44 | 1070 | 39.51 | 12.02 |
| Zn | 41.63 | 156 | 1.66 | 0.43 |

Limits and warnings
The motion is harmonic, so the peaks are symmetric. These values have no error bar of their own.
For Zn in S13 47% of the rms force isn't harmonic at 600 K, so that element's motion is rough from there.
No separate long-range electric term is added to the phonons, so the splitting of longitudinal from transverse optical modes is missing at Γ and rough near it.
Neutrons are strongly absorbed by natural B, and that absorption is left out.

Wall time and hardware
The phonons, the pair distributions and the neutron spectra together, in the learned potential, for S13 (19 atoms in the cell): 39 s on one H100 and 20 CPU cores, both shared with up to five other calculations.
